# Phonons of Au in DFT: Cs3K4Hg9Au2Cl27

Calculated with VASP (r²SCAN+rVV10) and phonopy.

## The displacements

| Run | Atom | Displacement (Å) | Energy above the undisplaced cell (meV) | Restoring force over displacement (eV/Å²) | Electronic steps |
| --- | --- | --- | --- | --- | --- |
| 1 | Au 1 | −0.0047 −0.0189 −0.0047 | 1.22 | 6.091 | 9 |
| 2 | Au 1 | 0.0047 0.0189 0.0047 | 1.22 | 6.094 | 9 |

## The run that the report quotes

```
DAV:   3    -0.133454512778E+04   -0.17550E-01   -0.38417E-01 22836   0.292E+00    0.127E+00
DAV:   4    -0.133452304022E+04    0.22088E-01   -0.91323E-02 22952   0.197E+00    0.192E-01
DAV:   5    -0.133452383387E+04   -0.79365E-03   -0.37080E-03 22716   0.490E-01    0.103E-01
DAV:   6    -0.133452396794E+04   -0.13407E-03   -0.25777E-04 24102   0.111E-01    0.311E-02
DAV:   7    -0.133452399793E+04   -0.29986E-04   -0.23279E-05 20782   0.275E-02    0.122E-02
DAV:   8    -0.133452400115E+04   -0.32230E-05   -0.11940E-06  8862   0.110E-02    0.794E-03
DAV:   9    -0.133452400154E+04   -0.39523E-06   -0.10146E-06  8118   0.673E-03
   1 F= -.13345240E+04 E0= -.13345023E+04  d E =-.434809E-01
```

```
  FREE ENERGIE OF THE ION-ELECTRON SYSTEM (eV)
  ---------------------------------------------------
  free  energy   TOTEN  =     -1334.52400154 eV

  energy  without entropy=    -1334.48052060  energy(sigma->0) =    -1334.50226107
 POSITION                                       TOTAL-FORCE (eV/Angst)
 -----------------------------------------------------------------------------------
     -2.04666     -8.18666     -2.04666        -0.027500     -0.115530     -0.027500
     -2.05138     -6.15414     -0.00000        -0.001663      0.024067      0.027283
     -2.05138     -4.10276      2.05138        -0.000032     -0.001337     -0.001833
     -2.05138     -2.05138      4.10276        -0.000321      0.000725     -0.000321
     -4.10276     -8.20552      4.10276         0.001790     -0.001129     -0.000009
     -6.15414     -2.05138     -0.00000         0.009799     -0.007248      0.009799
     -6.15414     -0.00000      2.05138        -0.000508     -0.001475      0.001324
     -0.00000     -4.10276      4.10276        -0.001730      0.011741     -0.016764
     -2.05138    -10.25689      4.10276         0.000074      0.006103      0.000074
     -2.05138     -2.05138      0.00000         0.024702      0.021853     -0.002651
     -4.10276     -2.05138      2.05138        -0.001108      0.000166     -0.001108
     -4.10276     -0.00000      4.10276        -0.000917     -0.007403     -0.000020
     -6.15414     -6.15414      4.10276         0.027283      0.024067     -0.001663
     -6.15414      2.05138      0.00000        -0.000443      0.005701     -0.000443
     -0.00000     -2.05138      2.05138        -0.001493      0.012036     -0.016643
     -4.10276     -0.00000      0.00000         0.001324     -0.001475     -0.000508
     -4.10276      2.05138      2.05138        -0.000138      0.001172     -0.000138
     -6.15414     -4.10276      2.05138         0.000076     -0.000024     -0.000761
     -2.05138     -0.00000      2.05138        -0.000020     -0.007403     -0.000917
     -4.10276     -6.15414      2.05138         0.000188      0.000493      0.000188
     -4.10276     -4.10276      4.10276        -0.001833     -0.001337     -0.000032
     -2.05138     -8.20552      2.05138        -0.000009     -0.001129      0.001790
     -2.05138     -6.15414      4.10276         0.009296     -0.008241      0.009296
     -2.05138      2.05138      0.00000        -0.016764      0.011741     -0.001730
     -6.15414     -2.05138      4.10276        -0.002651      0.021853      0.024702
     -4.10276      4.10276      0.00000        -0.016643      0.012036     -0.001493
     -4.10276     -4.10276     -0.00000        -0.000761     -0.000024      0.000076
 -----------------------------------------------------------------------------------
    total drift:                               -0.000022      0.000243     -0.000022
```

## Frequencies at the wave vectors that the supercell holds, in THz

(−0.333, −0.333, −0.333): 1.44 1.44 3.79

(−0.111, −0.111, −0.444): 1.53 1.83 4.01

(0.222, 0.222, −0.111): 1.73 1.73 3.54

(0.333, 0.000, −0.333): 2.01 3.40 3.49

(0.444, −0.222, 0.444): 2.22 2.90 3.95
